# A search for the first reaction for F1-1: Ce2CuSi3S9F

Its self-consistent runs, the preliminary ones and those for corrections included. Energies and band edges depend on the program, functional, cutoff and k-points. VASP's pressures are less well converged than its energies
| Program | Functional | Cutoff (eV) | Cell | Å³/atom | k-points | Energy (eV) | Pressure (GPa) | Largest force (eV/Å) |
| --- | --- | --- | --- | --- | --- | --- | --- | --- |
| VASP | r2scan+rvv10 (spin) | 500 | Cu16Si4 | 11.700 | 4 | −205.63781 |  | 0.0251 |
| VASP | r2scan+rvv10 | 600 | Cu16Si4 | 11.543 | 6 | −205.21477 | 0.151 | 0.0025 |
| VASP | r2scan+rvv10 (spin) | 500 | Cu16Si4 | 11.543 | 11 | −205.45638 |  | 0.2121 |
| VASP | r2scan+rvv10 | 500 | Cu16Si4 | 11.543 | 11 | −205.45639 |  | 0.2121 |
| VASP | r2scan+rvv10 | 600 | Cu16Si4 | 11.543 | 22 | −205.35498 | −0.028 | 0.1921 |
| VASP | r2scan+rvv10 (spin) | 500 | Si4S8 | 24.853 | 9 | −106.35600 |  | 0.0833 |
| VASP | r2scan+rvv10 | 600 | Si4S8 | 22.899 | 6 | −106.43515 | 0.018 | 0.0068 |
| VASP | r2scan+rvv10 | 600 | Si4S8 | 22.821 | 7 | −106.44437 | 0.019 | 0.0027 |
| VASP | r2scan+rvv10 | 600 | Si4S8 | 22.821 | 28 | −106.44898 | 0.081 | 0.0061 |
| VASP | r2scan+rvv10 (spin) | 500 | Cu5Si2S7 | 17.419 | 11 | −132.75445 |  | 0.1112 |
| VASP | r2scan+rvv10 | 600 | Cu5Si2S7 | 17.182 | 12 | −132.78664 | 0.004 | 0.0155 |
| VASP | r2scan+rvv10 (spin) | 500 | Cu5Si2S7 | 17.182 | 35 | −132.77059 |  | 0.0468 |
| VASP | r2scan+rvv10 | 500 | Cu5Si2S7 | 17.182 | 35 | −132.77059 |  | 0.0463 |
| VASP | r2scan+rvv10 | 600 | Cu5Si2S7 | 17.182 | 58 | −132.75228 | 0.090 | 0.0596 |
| VASP | r2scan+rvv10 (spin) | 500 | Ce6Si2Cu2S14 | 22.105 | 6 | −375.72164 |  | 0.1084 |
| VASP | r2scan+rvv10 (spin) | 600 | Ce6Si2Cu2S14 | 21.690 | 6 | −375.81417 | −0.012 | 0.0063 |
| VASP | r2scan+rvv10 (spin) | 600 | Ce6Si2Cu2S14 | 21.690 | 16 | −375.81112 | 0.152 | 0.0043 |
| VASP | r2scan+rvv10 | 500 | Ce6Si2Cu2S14 | 21.690 | 9 | −372.20827 |  | 0.2024 |
| VASP | r2scan+rvv10 (spin) | 500 | Ce6Si2Cu2S14 | 21.690 | 9 | −375.77816 |  | 0.0119 |
| VASP | r2scan+rvv10 (spin) | 500 | Ce6Si2Cu2S14 | 21.690 | 9 | −375.77586 |  | 0.0332 |
| VASP | r2scan+rvv10 (spin) | 500 | Ce6Si2Cu2S14 | 21.690 | 15 | −375.77693 |  | 0.0307 |
| VASP | r2scan+rvv10 (spin) | 600 | Ce6Si2Cu2S14 | 21.690 | 9 | −375.80695 | 0.113 | 0.0061 |
| VASP | r2scan+rvv10 (spin) | 500 | Si2S4 | 27.699 | 11 | −53.10317 |  | 0.0246 |
| VASP | r2scan+rvv10 | 600 | Si2S4 | 24.279 | 8 | −53.18074 | 0.004 | 0.0025 |
| VASP | r2scan+rvv10 | 600 | Si2S4 | 24.246 | 8 | −53.18081 | 0.006 | 0.0011 |
| VASP | r2scan+rvv10 | 600 | Si2S4 | 24.246 | 30 | −53.17896 | 0.072 | 0.0045 |
| VASP | r2scan+rvv10 (spin) | 500 | Si4Cu10S14 | 17.481 | 6 | −265.29824 |  | 0.1703 |
| VASP | r2scan+rvv10 | 600 | Si4Cu10S14 | 17.214 | 11 | −265.29843 | 0.005 | 0.0203 |
| VASP | r2scan+rvv10 (spin) | 500 | Si4Cu10S14 | 17.214 | 18 | −265.31546 |  | 0.0292 |
| VASP | r2scan+rvv10 | 500 | Si4Cu10S14 | 17.214 | 18 | −265.31547 |  | 0.0284 |
| VASP | r2scan+rvv10 | 600 | Si4Cu10S14 | 17.214 | 36 | −265.28272 | 0.033 | 0.0246 |
| VASP | r2scan+rvv10 (spin) | 500 | K6Ta2O8 | 17.767 | 10 | −236.38992 |  | 0.1772 |
| VASP | r2scan+rvv10 | 600 | K6Ta2O8 | 17.429 | 7 | −236.42812 | 0.002 | 0.0231 |
| VASP | r2scan+rvv10 | 600 | K6Ta2O8 | 17.429 | 42 | −236.42883 | 0.020 | 0.0212 |
| VASP | r2scan+rvv10 (spin) | 500 | K9O30Ta10 | 12.945 | 6 | −897.72050 |  | 0.1415 |
| VASP | r2scan+rvv10 | 600 | K9O30Ta10 | 12.833 | 10 | −897.83021 | 0.021 | 0.0106 |
| VASP | r2scan+rvv10 (spin) | 500 | K9O30Ta10 | 12.833 | 14 | −897.79682 |  | 0.0175 |
| VASP | r2scan+rvv10 | 500 | K9O30Ta10 | 12.833 | 14 | −897.78834 |  | 0.0184 |
| VASP | r2scan+rvv10 (spin) | 500 | K9O30Ta10 | 12.833 | 14 | −897.79192 |  | 0.0178 |
| VASP | r2scan+rvv10 (spin) | 500 | K9O30Ta10 | 12.833 | 14 | −897.79682 |  | 0.0176 |
| VASP | r2scan+rvv10 (spin) | 500 | K9O30Ta10 | 12.833 | 14 | −897.79680 |  | 0.0179 |
| VASP | r2scan+rvv10 (spin) | 500 | K9O30Ta10 | 12.833 | 14 | −897.79677 |  | 0.0170 |
| VASP | r2scan+rvv10 | 600 | K9O30Ta10 | 12.833 | 50 | −897.83760 | −0.015 | 0.0111 |
| VASP | r2scan+rvv10 (spin) | 500 | K4Ta8O22 | 12.392 | 4 | −669.77769 |  | 0.0743 |
| VASP | r2scan+rvv10 | 600 | K4Ta8O22 | 12.300 | 4 | −669.82407 | 0.037 | 0.0143 |
| VASP | r2scan+rvv10 | 600 | K4Ta8O22 | 12.300 | 10 | −669.82585 | 0.021 | 0.0152 |
| VASP | r2scan+rvv10 (spin) | 500 | K1Ta1O3 | 12.738 | 10 | −91.10489 |  | 0.0000 |
| VASP | r2scan+rvv10 | 600 | K1Ta1O3 | 12.627 | 8 | −91.10720 | 0.061 | 0.0000 |
| VASP | r2scan+rvv10 | 600 | K1Ta1O3 | 12.627 | 28 | −91.11709 | 0.030 | 0.0000 |
| VASP | r2scan+rvv10 (spin) | 500 | K4Ta4O12 | 15.782 | 8 | −362.74717 |  | 0.0910 |
| VASP | r2scan+rvv10 | 600 | K4Ta4O12 | 15.574 | 6 | −362.79051 | 0.061 | 0.0159 |
| VASP | r2scan+rvv10 | 600 | K4Ta4O12 | 15.574 | 24 | −362.79052 | 0.048 | 0.0142 |
| VASP | r2scan+rvv10 (spin) | 500 | Si3O6 | 12.652 | 13 | −88.07432 |  | 0.0494 |
| VASP | r2scan+rvv10 | 600 | Si3O6 | 12.206 | 7 | −88.09408 | −0.076 | 0.0245 |
| VASP | r2scan+rvv10 | 600 | Si3O6 | 12.206 | 27 | −88.09413 | −0.070 | 0.0245 |
| VASP | r2scan+rvv10 (spin) | 500 | Ta2S4 | 20.427 | 14 | −139.98996 |  | 0.0071 |
| VASP | r2scan+rvv10 (spin) | 600 | Ta2S4 | 19.562 | 16 | −140.00477 | 0.011 | 0.0026 |
| VASP | r2scan+rvv10 | 500 | Ta2S4 | 19.562 | 28 | −139.94674 |  | 0.0380 |
| VASP | r2scan+rvv10 (spin) | 500 | Ta2S4 | 19.562 | 28 | −139.98777 |  | 0.0271 |
| VASP | r2scan+rvv10 (spin) | 500 | Ta2S4 | 19.562 | 28 | −139.98334 |  | 0.0367 |
| VASP | r2scan+rvv10 (spin) | 500 | Ta4S8 | 19.562 | 36 | −279.94273 |  | 0.0360 |
| VASP | r2scan+rvv10 (spin) | 600 | Ta2S4 | 19.562 | 57 | −140.00402 | 0.045 | 0.0090 |
| VASP | r2scan+rvv10 (spin) | 500 | Ta4Cu4S12 | 19.904 | 8 | −357.31707 |  | 0.0831 |
| VASP | r2scan+rvv10 | 600 | Ta4Cu4S12 | 19.396 | 8 | −357.36016 | 0.030 | 0.0082 |
| VASP | r2scan+rvv10 | 600 | Ta4Cu4S12 | 19.396 | 24 | −357.39501 | 0.156 | 0.0239 |
| VASP | r2scan+rvv10 | 600 | Ta4Cu4S12 | 19.396 | 18 | −357.39421 | 0.318 | 0.0236 |
| VASP | r2scan+rvv10 (spin) | 500 | Ce6Cu1Si2S14 | 22.643 | 6 | −364.36941 |  | 0.1821 |
| VASP | r2scan+rvv10 (spin) | 600 | Ce6Cu1Si2S14 | 21.913 | 6 | −364.53010 | −0.039 | 0.0182 |
| VASP | r2scan+rvv10 | 500 | Ce6Cu1Si2S14 | 21.913 | 16 | −361.90749 |  | 0.2793 |
| VASP | r2scan+rvv10 (spin) | 500 | Ce6Cu1Si2S14 | 21.913 | 16 | −364.44093 |  | 0.0680 |
| VASP | r2scan+rvv10 (spin) | 500 | Ce6Cu1Si2S14 | 21.913 | 16 | −364.41440 |  | 0.0699 |
| VASP | r2scan+rvv10 (spin) | 500 | Ce6Cu1Si2S14 | 21.913 | 40 | −364.46751 |  | 0.0404 |
| VASP | r2scan+rvv10 (spin) | 500 | K2Ce2Si2S8 | 26.749 | 8 | −180.30896 |  | 0.1649 |
| VASP | r2scan+rvv10 (spin) | 600 | K2Ce2Si2S8 | 25.137 | 8 | −180.52854 | −0.050 | 0.0107 |
| VASP | r2scan+rvv10 (spin) | 600 | K2Ce2Si2S8 | 25.137 | 36 | −180.53574 | −0.060 | 0.0090 |
| VASP | r2scan+rvv10 | 500 | K2Ce2Si2S8 | 25.137 | 11 | −179.45307 |  | 0.1044 |
| VASP | r2scan+rvv10 (spin) | 500 | K2Ce2Si2S8 | 25.137 | 11 | −180.51207 |  | 0.0135 |
| VASP | r2scan+rvv10 (spin) | 500 | K2Ce2Si2S8 | 25.137 | 11 | −180.80189 |  | 0.1718 |
| VASP | r2scan+rvv10 (spin) | 500 | K4Ce4Si4S16 | 25.137 | 6 | −361.56459 |  | 0.1341 |
| VASP | r2scan+rvv10 (spin) | 500 | K2Ce2Si2S8 | 25.137 | 11 | −180.51398 |  | 0.0102 |
| VASP | r2scan+rvv10 (spin) | 500 | K4Ce4Si4S16 | 25.137 | 6 | −361.60386 |  | 0.1724 |
| VASP | r2scan+rvv10 (spin) | 500 | K4Ce4Si4S16 | 25.137 | 6 | −361.02672 |  | 0.0092 |
| VASP | r2scan+rvv10 (spin) | 500 | K2Ce2Si2S8 | 25.137 | 11 | −180.51361 |  | 0.0099 |
| VASP | r2scan+rvv10 (spin) | 600 | K2Ce2Si2S8 | 25.137 | 22 | −180.43297 | −0.045 | 0.0998 |
| VASP | r2scan+rvv10 (spin) | 500 | K2Ce2Si2S8 | 26.219 | 8 | −180.61739 |  | 0.1190 |
| VASP | r2scan+rvv10 (spin) | 600 | K2Ce2Si2S8 | 24.956 | 8 | −180.71619 | 0.018 | 0.0241 |
| VASP | r2scan+rvv10 (spin) | 600 | K2Ce2Si2S8 | 24.956 | 36 | −180.72332 | 0.063 | 0.0238 |
| VASP | r2scan+rvv10 | 500 | K2Ce2Si2S8 | 24.956 | 11 | −179.42678 |  | 0.0767 |
| VASP | r2scan+rvv10 (spin) | 500 | K2Ce2Si2S8 | 24.956 | 11 | −180.70241 |  | 0.0290 |
| VASP | r2scan+rvv10 (spin) | 500 | K2Ce2Si2S8 | 24.956 | 11 | −180.44482 |  | 0.0980 |
| VASP | r2scan+rvv10 (spin) | 500 | K4Ce4Si4S16 | 24.956 | 6 | −361.53886 |  | 0.1623 |
| VASP | r2scan+rvv10 (spin) | 500 | K2Ce2Si2S8 | 24.956 | 11 | −180.70290 |  | 0.0287 |
| VASP | r2scan+rvv10 (spin) | 500 | K4Ce4Si4S16 | 24.956 | 6 | −361.53745 |  | 0.1619 |
| VASP | r2scan+rvv10 (spin) | 500 | K2Ce2Si2S8 | 24.956 | 11 | −180.70142 |  | 0.0256 |
| VASP | r2scan+rvv10 (spin) | 600 | K4Ce4Si4S16 | 24.956 | 14 | −361.58154 | 0.054 | 0.1617 |
| VASP | r2scan+rvv10 (spin) | 500 | K2S10Si2Ta2 | 24.769 | 10 | −231.39213 |  | 0.1537 |
| VASP | r2scan+rvv10 | 600 | K2S10Si2Ta2 | 23.459 | 7 | −231.49716 | 0.009 | 0.0129 |
| VASP | r2scan+rvv10 | 600 | K2S10Si2Ta2 | 23.459 | 31 | −231.52657 | 0.028 | 0.0327 |
| VASP | r2scan+rvv10 (spin) | 500 | Ce2S2F2 | 18.307 | 12 | −102.40643 |  | 0.0604 |
| VASP | r2scan+rvv10 (spin) | 600 | Ce2S2F2 | 18.131 | 15 | −102.42166 | 0.040 | 0.0012 |
| VASP | r2scan+rvv10 | 500 | Ce2S2F2 | 18.131 | 32 | −101.66490 |  | 0.3360 |
| VASP | r2scan+rvv10 (spin) | 500 | Ce2S2F2 | 18.131 | 32 | −102.41234 |  | 0.0058 |
| VASP | r2scan+rvv10 (spin) | 500 | Ce2S2F2 | 18.131 | 32 | −102.39275 |  | 0.0504 |
| VASP | r2scan+rvv10 (spin) | 500 | Ce4S4F4 | 18.131 | 32 | −204.67977 |  | 0.0366 |
| VASP | r2scan+rvv10 (spin) | 500 | Ce4S4F4 | 18.131 | 24 | −204.79666 |  | 0.0496 |
| VASP | r2scan+rvv10 (spin) | 500 | Ce2S2F2 | 18.131 | 39 | −102.41229 |  | 0.0047 |
| VASP | r2scan+rvv10 (spin) | 500 | Ce4S4F4 | 18.131 | 35 | −205.12146 |  | 0.1014 |
| VASP | r2scan+rvv10 (spin) | 500 | Ce4S4F4 | 18.131 | 24 | −204.81461 |  | 0.0168 |
| VASP | r2scan+rvv10 (spin) | 500 | Ce2S2F2 | 18.128 | 24 | −102.40122 |  | 0.0432 |
| VASP | r2scan+rvv10 (spin) | 500 | Ce2S2F2 | 18.131 | 16 | −102.41208 |  | 0.0043 |
| VASP | r2scan+rvv10 (spin) | 500 | Ce2S2F2 | 18.128 | 21 | −102.39989 |  | 0.0394 |
| VASP | r2scan+rvv10 (spin) | 500 | Ce2S2F2 | 18.128 | 24 | −102.38146 |  | 0.0500 |
| VASP | r2scan+rvv10 (spin) | 500 | Ce2S2F2 | 18.128 | 21 | −102.80334 |  | 0.0883 |
| VASP | r2scan+rvv10 (spin) | 600 | Ce2S2F2 | 18.313 | 20 | −102.83285 | −0.040 | 0.0043 |
| VASP | r2scan+rvv10 (spin) | 600 | Ce2S2F2 | 18.313 | 42 | −102.83435 | −0.068 | 0.0041 |
| VASP | r2scan+rvv10 (spin) | 500 | Ce2S2F2 | 18.313 | 42 | −102.82413 |  | 0.0064 |
| VASP | r2scan+rvv10 (spin) | 500 | Ce2S2F2 | 18.313 | 42 | −102.82373 |  | 0.0043 |
| VASP | r2scan+rvv10 (spin) | 500 | Ce4S4F4 | 18.313 | 26 | −204.56735 |  | 0.1348 |
| VASP | r2scan+rvv10 (spin) | 500 | Ce4S4F4 | 18.313 | 50 | −205.11497 |  | 0.1152 |
| VASP | r2scan+rvv10 (spin) | 500 | Ce4S4F4 | 18.313 | 34 | −205.64830 |  | 0.0035 |
| VASP | r2scan+rvv10 (spin) | 500 | Ce2S2F2 | 18.313 | 55 | −102.82423 |  | 0.0050 |
| VASP | r2scan+rvv10 (spin) | 500 | Ce4S4F4 | 18.313 | 34 | −205.64415 |  | 0.0044 |
| VASP | r2scan+rvv10 (spin) | 600 | Ce2S2F2 | 18.313 | 80 | −102.83474 | −0.093 | 0.0080 |
| VASP | r2scan+rvv10 (spin) | 500 | Ce8Si6S24 | 22.970 | 4 | −548.73020 |  | 0.0877 |
| VASP | r2scan+rvv10 (spin) | 600 | Ce8Si6S24 | 22.266 | 4 | −548.95453 | 0.036 | 0.0128 |
| VASP | r2scan+rvv10 (spin) | 600 | Ce8Si6S24 | 22.266 | 10 | −548.96147 | 0.111 | 0.0126 |
| VASP | r2scan+rvv10 | 500 | Ce8Si6S24 | 22.266 | 6 | −543.70112 |  | 0.1872 |
| VASP | r2scan+rvv10 (spin) | 500 | Ce8Si6S24 | 22.266 | 6 | −548.89436 |  | 0.0111 |
| VASP | r2scan+rvv10 (spin) | 500 | Ce8Si6S24 | 22.266 | 6 | −548.88226 |  | 0.0126 |
| VASP | r2scan+rvv10 (spin) | 500 | Ce8Si6S24 | 22.266 | 6 | −548.78621 |  | 0.0631 |
| VASP | r2scan+rvv10 (spin) | 500 | Ce8Si6S24 | 22.266 | 6 | −548.78229 |  | 0.0634 |
| VASP | r2scan+rvv10 (spin) | 600 | Ce8Si6S24 | 22.266 | 8 | −548.96136 | 0.110 | 0.0128 |
| VASP | r2scan+rvv10 (spin) | 500 | K8S20Si8 | 26.645 | 4 | −333.27183 |  | 0.0710 |
| VASP | r2scan+rvv10 | 600 | K8S20Si8 | 25.296 | 3 | −333.40799 | 0.044 | 0.0187 |
| VASP | r2scan+rvv10 | 600 | K8S20Si8 | 25.296 | 10 | −333.43409 | 0.083 | 0.0194 |
